# Phonons of SbPO5 in DFT: Mg2SbP3O12

Calculated with VASP (r²SCAN+rVV10) and phonopy.

## The displacements

| Run | Atom | Displacement (Å) | Energy above the undisplaced cell (meV) | Restoring force over displacement (eV/Å²) | Electronic steps |
| --- | --- | --- | --- | --- | --- |
| 1 | O 1 | 0.0128 −0.0153 −0.0000 | 3.35 | 9.368 | 12 |
| 2 | O 1 | 0.0057 0.0151 −0.0118 | 3.14 | 7.768 | 12 |
| 3 | O 1 | 0.0068 0.0148 0.0116 | 11.50 | 49.339 | 12 |
| 4 | O 7 | 0.0128 −0.0153 −0.0000 | 8.59 | 34.861 | 12 |
| 5 | O 7 | 0.0057 0.0151 −0.0118 | 6.37 | 24.099 | 12 |
| 6 | O 7 | 0.0068 0.0148 0.0116 | 2.75 | 7.364 | 12 |
| 7 | O 25 | 0.0128 −0.0153 −0.0000 | 3.71 | 10.847 | 12 |
| 8 | O 25 | 0.0057 0.0151 −0.0118 | 6.11 | 23.791 | 12 |
| 9 | O 25 | 0.0068 0.0148 0.0116 | 4.46 | 13.354 | 12 |
| 10 | O 37 | 0.0128 −0.0153 −0.0000 | 8.89 | 38.730 | 12 |
| 11 | O 37 | 0.0057 0.0151 −0.0118 | 3.50 | 10.186 | 12 |
| 12 | O 37 | 0.0068 0.0148 0.0116 | 8.00 | 27.959 | 12 |
| 13 | O 43 | 0.0128 −0.0153 −0.0000 | 4.83 | 15.349 | 12 |
| 14 | O 43 | 0.0057 0.0151 −0.0118 | 10.79 | 45.166 | 12 |
| 15 | O 43 | 0.0068 0.0148 0.0116 | 4.04 | 12.626 | 10 |
| 16 | P 61 | 0.0128 −0.0153 −0.0000 | 14.79 | 63.362 | 15 |
| 17 | P 61 | 0.0057 0.0151 −0.0118 | 14.24 | 63.709 | 12 |
| 18 | P 61 | 0.0068 0.0148 0.0116 | 13.81 | 62.546 | 12 |
| 19 | Sb 73 | 0.0128 −0.0153 −0.0000 | 8.48 | 34.215 | 10 |
| 20 | Sb 73 | 0.0057 0.0151 −0.0118 | 10.48 | 44.292 | 13 |
| 21 | Sb 73 | 0.0068 0.0148 0.0116 | 8.50 | 34.413 | 12 |
| 22 | Sb 79 | 0.0128 −0.0153 −0.0000 | 8.96 | 36.735 | 10 |
| 23 | Sb 79 | 0.0057 0.0151 −0.0118 | 9.35 | 38.344 | 11 |
| 24 | Sb 79 | 0.0068 0.0148 0.0116 | 9.19 | 37.941 | 11 |
| 25 | O 1 | −0.0128 0.0153 0.0000 | 3.68 | 9.321 | 11 |
| 26 | O 1 | −0.0057 −0.0151 0.0118 | 3.27 | 7.817 | 13 |
| 27 | O 1 | −0.0068 −0.0148 −0.0116 | 10.59 | 44.703 | 12 |
| 28 | O 7 | −0.0128 0.0153 0.0000 | 8.97 | 36.404 | 12 |
| 29 | O 7 | −0.0057 −0.0151 0.0118 | 6.28 | 22.756 | 10 |
| 30 | O 7 | −0.0068 −0.0148 −0.0116 | 3.49 | 7.344 | 10 |
| 31 | O 25 | −0.0128 0.0153 0.0000 | 3.97 | 11.006 | 13 |
| 32 | O 25 | −0.0057 −0.0151 0.0118 | 6.35 | 22.190 | 10 |
| 33 | O 25 | −0.0068 −0.0148 −0.0116 | 4.08 | 12.880 | 12 |
| 34 | O 37 | −0.0128 0.0153 0.0000 | 9.34 | 35.924 | 12 |
| 35 | O 37 | −0.0057 −0.0151 0.0118 | 3.84 | 10.115 | 10 |
| 36 | O 37 | −0.0068 −0.0148 −0.0116 | 6.30 | 27.053 | 10 |
| 37 | O 43 | −0.0128 0.0153 0.0000 | 4.72 | 15.983 | 12 |
| 38 | O 43 | −0.0057 −0.0151 0.0118 | 11.17 | 48.127 | 11 |
| 39 | O 43 | −0.0068 −0.0148 −0.0116 | 4.29 | 12.595 | 12 |
| 40 | P 61 | −0.0128 0.0153 0.0000 | 14.05 | 64.415 | 12 |
| 41 | P 61 | −0.0057 −0.0151 0.0118 | 13.95 | 60.765 | 11 |
| 42 | P 61 | −0.0068 −0.0148 −0.0116 | 15.48 | 67.414 | 12 |
| 43 | Sb 73 | −0.0128 0.0153 0.0000 | 8.48 | 34.181 | 12 |
| 44 | Sb 73 | −0.0057 −0.0151 0.0118 | 10.48 | 44.292 | 12 |
| 45 | Sb 73 | −0.0068 −0.0148 −0.0116 | 8.52 | 34.317 | 12 |
| 46 | Sb 79 | −0.0128 0.0153 0.0000 | 9.02 | 36.634 | 12 |
| 47 | Sb 79 | −0.0057 −0.0151 0.0118 | 9.28 | 38.372 | 12 |
| 48 | Sb 79 | −0.0068 −0.0148 −0.0116 | 9.24 | 37.909 | 10 |

## The run that the report quotes

```
DAV:   6    -0.922116520703E+03    0.57975E-03   -0.37063E-03  1408   0.461E-01    0.221E-01
DAV:   7    -0.922116500273E+03    0.20430E-04   -0.42859E-04  1456   0.156E-01    0.418E-02
DAV:   8    -0.922116478088E+03    0.22184E-04   -0.11339E-04  1400   0.898E-02    0.692E-02
DAV:   9    -0.922116451381E+03    0.26707E-04   -0.19220E-05   888   0.631E-02    0.257E-02
DAV:  10    -0.922116460005E+03   -0.86246E-05   -0.24248E-06   616   0.424E-02    0.219E-02
DAV:  11    -0.922116450578E+03    0.94270E-05   -0.32122E-06   632   0.297E-02    0.716E-03
DAV:  12    -0.922116452475E+03   -0.18963E-05   -0.19505E-06   616   0.248E-02
   1 F= -.92211645E+03 E0= -.92211645E+03  d E =-.540284E-16
```

```
  FREE ENERGIE OF THE ION-ELECTRON SYSTEM (eV)
  ---------------------------------------------------
  free  energy   TOTEN  =      -922.11645247 eV

  energy  without entropy=     -922.11645247  energy(sigma->0) =     -922.11645247
 POSITION                                       TOTAL-FORCE (eV/Angst)
 -----------------------------------------------------------------------------------
     10.13875      0.46194     -2.57425        -0.028429      0.100744      0.031715
      6.76289      4.49020     -2.57384         0.011410     -0.012073     -0.009760
      3.70307      4.49020      3.75930        -0.001321     -0.008933     -0.010450
      7.07893      0.46194      3.75889         0.011416     -0.005594     -0.010154
      7.07893      8.51847      3.75889         0.007378     -0.005263     -0.006360
     10.45479      4.49020      3.75848        -0.000349     -0.010749     -0.015857
      4.89460      8.51847     -0.59395        -0.243830      0.323624     -0.245497
      8.27046      4.49020     -0.59436         0.041994     -0.019638      0.024716
      8.27046     12.54673     -0.59436         0.015946      0.006106      0.014505
     11.64632      8.51847     -0.59477         0.018621      0.006247      0.015767
      4.89460      0.46194     -0.59395         0.021025      0.005357      0.016859
      8.27046     -3.56632     -0.59436         0.013912      0.006192      0.014457
      6.42451      7.59458     -3.76052        -0.001676      0.002828      0.001812
      9.80037      3.56632     -3.76093        -0.004017      0.008094      0.026051
      6.74055      3.56632      2.57221         0.002206      0.009126      0.011690
      3.36469      7.59458      2.57262        -0.011313      0.004858      0.012421
      6.42451     -0.46194     -3.76052        -0.002888      0.006105      0.011508
      3.04865      3.56632     -3.76012        -0.010898      0.012042      0.007562
      1.85712     -0.46194      0.59314        -0.020929     -0.004905     -0.018933
      5.23298     -4.49020      0.59273        -0.012170     -0.006204     -0.011490
      5.23298      3.56632      0.59273        -0.014149     -0.007684     -0.013016
      8.60884     -0.46194      0.59232        -0.024187     -0.001679     -0.016186
      8.60884      7.59458      0.59232        -0.005878     -0.014298     -0.007854
      5.23298     11.62285      0.59273        -0.054092      0.005482     -0.042144
      2.61091      3.27896      1.58288         0.005850     -0.001850     -0.016586
      5.98677     -0.74931      1.58247         0.010884     -0.001542     -0.020459
      5.98677      7.30722      1.58247         0.009125     -0.008608      0.007500
      9.36263      3.27896      1.58206         0.020231     -0.011941     -0.049457
      5.67073      3.27896     -4.75026         0.009942     -0.001521     -0.015197
      9.04659     -0.74931     -4.75067         0.007140     -0.002149     -0.020399
      4.14082      4.77757     -1.58369        -0.007520     -0.001653      0.015230
      7.51668      0.74931     -1.58410        -0.006280      0.009304      0.022845
      7.51668      8.80583     -1.58410         0.018956     -0.000049     -0.003192
     10.89254      4.77757     -1.58451        -0.028025     -0.020104      0.041777
      7.83272      4.77757      4.74863        -0.005951      0.001019      0.013057
      4.45685      8.80583      4.74904        -0.009206      0.000780      0.017476
      9.88645      2.22945     -0.82287        -0.388308      0.310711      0.204817
      6.51058      6.25772     -0.82246         0.023519     -0.046341     -0.046620
      6.51058     14.31424     -0.82246         0.000641     -0.023195     -0.040199
      9.88645     10.28598     -0.82287         0.006132     -0.018904     -0.039478
      3.13472      2.22945     -0.82206         0.004015     -0.020964     -0.038462
      6.51058     -1.79881     -0.82246         0.003475     -0.020245     -0.039865
      5.14691     10.28598     -2.34533        -0.064913      0.103792     -0.005725
      8.52277      6.25772     -2.34574         0.004717     -0.005757      0.005832
      5.46295      6.25772      3.98740        -0.002796      0.002551      0.006804
      8.83881      2.22945      3.98700         0.003894      0.012276     -0.002682
      5.14691      2.22945     -2.34533         0.001701      0.005520      0.002949
      8.52277     -1.79881     -2.34574        -0.004703      0.004088      0.003502
      3.61700     -2.22945      0.82124        -0.001490      0.015990      0.035789
      6.99286     -6.25772      0.82083        -0.005220      0.026566      0.043813
      6.99286      1.79881      0.82083         0.001752      0.022256      0.037948
      3.61700      5.82707      0.82124        -0.009156      0.016294      0.043636
     10.36872      5.82707      0.82042         0.000887      0.009494      0.034055
      6.99286      9.85533      0.82083        -0.001367      0.045648      0.058287
      4.66464      5.82707     -3.98863        -0.000764     -0.010221     -0.004540
      8.04050      1.79881     -3.98904        -0.000574      0.003743     -0.003676
      4.98067      1.79881      2.34411         0.005197     -0.000275     -0.009663
      8.35653     -2.22945      2.34370        -0.007741     -0.012155      0.003515
      8.35653      5.82707      2.34370         0.002107     -0.015210     -0.001300
      4.98067      9.85533      2.34411        -0.002372      0.005212     -0.000847
      4.12797      9.42219     -1.58369         0.804511     -0.978100      0.019598
      7.51668      5.37859     -1.58410        -0.037920      0.057141      0.011769
      4.45685      5.37859      4.74904         0.000362      0.026071      0.020523
      7.83272      1.35033      4.74863        -0.016825      0.016299      0.019450
      4.14082      1.35033     -1.58369        -0.011732      0.020703      0.016746
      7.51668     -2.67793     -1.58410        -0.001195      0.025053      0.022000
      5.67073      6.70620     -4.75026         0.010703     -0.013124     -0.005873
      9.04659      2.67793     -4.75067        -0.004833     -0.032875     -0.039814
      5.98677      2.67793      1.58247        -0.005042     -0.022862     -0.018582
      9.36263     -1.35033      1.58206         0.027131     -0.017577     -0.026604
      9.36263      6.70620      1.58206        -0.002736     -0.004549     -0.023557
      5.98677     10.73446      1.58247         0.038139     -0.067972     -0.013162
      0.00000      0.00000      0.00000         0.004481     -0.003240      0.002184
      3.37586     -4.02826     -0.00041        -0.005310      0.001523      0.004150
      3.37586      4.02826     -0.00041         0.005974      0.007030     -0.009082
      6.75172      0.00000     -0.00082        -0.007151     -0.008851     -0.000336
      6.75172      8.05653     -0.00082        -0.125674      0.046883     -0.053801
     10.12758      4.02826     -0.00122        -0.005255      0.148014      0.086692
      8.28163     -0.00000     -3.16739         0.018223     -0.010891     -0.001631
      4.90577      4.02826     -3.16698         0.000739      0.004743      0.004656
      1.84595      4.02826      3.16616         0.040764      0.021243     -0.043020
      5.22181      0.00000      3.16575        -0.020518      0.006776      0.019699
      5.22181      8.05653      3.16575         0.004497     -0.003718     -0.026780
      8.59767      4.02826      3.16535        -0.012891      0.009933      0.012930
 -----------------------------------------------------------------------------------
    total drift:                                0.000313      0.000222     -0.000222
```

## Frequencies at the wave vectors that the supercell holds, in THz

(0.000, −0.333, −0.333): 2.31 2.82 2.93 3.92 4.13 5.03 5.14 5.61 5.97 6.43 7.06 7.41 8.02 8.07 9.05 9.42 9.89 10.48 10.81 11.18 11.43 11.72 13.30 14.33 16.05 16.18 16.72 17.19 17.51 17.83 19.16 19.57 24.34 24.79 30.33 30.82 30.86 31.21 31.85 32.12 32.84 35.30

(0.500, 0.500, 0.000): 2.51 2.71 4.23 4.43 4.64 4.96 5.95 6.09 6.43 6.73 7.14 7.65 8.04 8.18 8.34 8.72 9.76 10.36 10.70 10.87 11.23 12.08 13.10 15.15 16.24 16.28 16.28 17.66 17.68 17.75 19.30 19.41 23.36 25.01 30.33 30.67 30.87 31.02 32.19 32.35 33.33 35.18

(0.500, −0.167, 0.333): 2.63 2.98 3.35 4.12 4.59 5.02 5.27 5.78 5.96 6.75 7.03 7.43 7.99 8.25 8.42 9.57 9.72 10.43 10.66 10.86 11.64 11.74 13.48 14.41 16.09 16.30 16.46 17.07 17.73 17.77 19.19 19.72 23.95 24.80 30.47 30.70 30.87 31.20 31.86 32.14 33.16 35.16

Further known sources of error: the electrons' incomplete convergence; the phonons' missing dipole–dipole term.
